# Optical properties: Sr3Y13Al4, polymorph S10

Sr3Y13Al4 is treated as an alloy, with no charges.

Optical properties of Sr3Y13Al4 in polymorph S10
Structure: S10 (P1), 60 atoms
Method: independent electrons in r²SCAN+rVV10, with an assumed damping of 0.1 eV
Left out: excitons, local fields (not in the ±; a field response has them), transitions that need a phonon, spin–orbit coupling in the spectrum, bands over 18 eV up, off-diagonal parts between bands
Not reliable: VASP's plasma energy along an axis with only two k-points, where symmetry can cancel the velocity, and so the anisotropy and the infrared along it
Not in the ±: the smearing and the few k-points, which can lower or raise VASP's plasma energy, in other structures often by over 10%



VASP, squared plasma energy along x, y, z (eV²; no gap; filling smeared by 0.2 eV; no spin)
2×2×2: 0.000, 0.000, 0.000
3×2×2: 0.691, 0.367, 0.225
4×2×2: 0.541, 0.651, 0.151
mean without 2×2×2, where symmetry cancels every velocity: 0.616, 0.509, 0.188
no free electrons' plasma edge (ε₁ is already positive at 0.1 eV) along: x, y, z

Highest prominent peak of the loss function below 18 eV
11.8 eV: 3.12

Colour of reflected daylight (CIELAB)
L* 78, a* -1, b* 0

Values (of the mean spectrum of three close k-meshes; ± is their scatter, and at least the last digit; the free electrons' part leaves out the 2×2×2 mesh; the count along a₂ and a₃ wasn't varied)
Plasma energy of the free electrons, as a root mean square (eV): 0.66 ± 0.01
Least principal plasma energy (eV): 0.42 ± 0.06
Greatest principal plasma energy (eV): 0.90 ± 0.02
Reflectance at 193 nm (%): 33.2 ± 1.2
Reflectance at 450 nm (%): 52.7 ± 4.8
Reflectance at 589 nm (%): 52.6 ± 2.7
Reflectance at 1550 nm (%): 62.8 ± 3.8

The same spectra with the 2×2×2 mesh left out altogether, with no new run: reflectance (%)




Wall time and hardware
Rough PBE steps, only to start the orbitals (for the spectrum), in VASP at 600 eV, 60 atoms of S10 (P1), 23 k-points, 345 bands: 1190 s on 60 CPU cores (AMD EPYC)
r²SCAN+rVV10, self-consistent (for the spectrum), in VASP at 600 eV, 60 atoms of S10 (P1), 23 k-points, 345 bands: 3289 s on 60 CPU cores (AMD EPYC)
r²SCAN+rVV10, dielectric function at the held density (for the spectrum; 2 runs of its k-mesh series together), in VASP at 600 eV, 60 atoms of S10 (P1), 8 k-points, 840 bands: 1637 s on 60 CPU cores (AMD EPYC)
r²SCAN+rVV10, dielectric function at the held density (for the spectrum), in VASP at 600 eV, 60 atoms of S10 (P1), 12 k-points, 840 bands: 1182 s on 60 CPU cores (AMD EPYC)

Further known sources of error: the mesh of k-points or wave vectors; the limited number of empty bands.
